# A search for the first reaction for S3: Np4P3Cl7

Its self-consistent runs, the preliminary ones and those for corrections included. Energies and band edges depend on the program, functional, cutoff and k-points. VASP's pressures are less well converged than its energies
| Program | Functional | Cutoff (eV) | Cell | Å³/atom | k-points | Energy (eV) | Pressure (GPa) | Largest force (eV/Å) |
| --- | --- | --- | --- | --- | --- | --- | --- | --- |
| VASP | r2scan+rvv10 (spin) | 500 | Np2Cl6 | 25.710 | 9 | −219.94760 |  | 0.0259 |
| VASP | r2scan+rvv10 (spin) | 600 | Np2Cl6 | 25.120 | 9 | −219.97574 | 0.020 | 0.0034 |
| VASP | r2scan+rvv10 (spin) | 500 | Np2Cl6 | 25.120 | 9 | −219.94983 |  | 0.0087 |
| VASP | r2scan+rvv10 (spin) | 500 | Np2Cl6 | 25.120 | 9 | −219.95993 |  | 0.0051 |
| VASP | r2scan+rvv10 (spin) | 500 | Np4Cl12 | 25.120 | 20 | −439.91602 |  | 0.0101 |
| VASP | r2scan+rvv10 (spin) | 500 | Np2Cl6 | 25.120 | 12 | −219.96002 |  | 0.0050 |
| VASP | r2scan+rvv10 (spin) | 500 | Np4Cl12 | 25.120 | 18 | −439.91379 |  | 0.0105 |
| VASP | r2scan+rvv10 (spin) | 600 | Np2Cl6 | 25.120 | 16 | −219.97610 | 0.092 | 0.0031 |
| VASP | r2scan+rvv10 (spin) | 500 | Np1P1 | 23.531 | 10 | −94.50544 |  | 0.0000 |
| VASP | r2scan+rvv10 (spin) | 600 | Np1P1 | 22.681 | 20 | −94.51987 | 0.168 | 0.0000 |
| VASP | r2scan+rvv10 (spin) | 500 | Np2P2 | 22.681 | 65 | −188.97834 |  | 0.0000 |
| VASP | r2scan+rvv10 (spin) | 500 | Np1P1 | 22.681 | 45 | −94.51646 |  | 0.0000 |
| VASP | r2scan+rvv10 (spin) | 500 | Np2P2 | 22.681 | 60 | −188.95334 |  | 0.0000 |
| VASP | r2scan+rvv10 (spin) | 500 | Np4P4 | 22.681 | 34 | −378.42745 |  | 0.0000 |
| VASP | r2scan+rvv10 (spin) | 600 | Np4P4 | 23.079 | 12 | −378.47199 | 0.011 | 0.0000 |
| VASP | r2scan+rvv10 (spin) | 600 | Np4P4 | 23.079 | 30 | −378.46376 | 0.168 | 0.0000 |
| VASP | r2scan+rvv10 (spin) | 500 | Np4P8 | 19.791 | 8 | −414.32311 |  | 0.2939 |
| VASP | r2scan+rvv10 (spin) | 600 | Np4P8 | 19.435 | 8 | −414.39387 | −0.015 | 0.0171 |
| VASP | r2scan+rvv10 | 500 | Np4P8 | 19.435 | 18 | −408.06345 |  | 0.3749 |
| VASP | r2scan+rvv10 (spin) | 500 | Np4P8 | 19.435 | 18 | −414.33898 |  | 0.0550 |
| VASP | r2scan+rvv10 (spin) | 500 | Np4P8 | 19.435 | 18 | −414.36322 |  | 0.0989 |
| VASP | r2scan+rvv10 (spin) | 500 | Np4P8 | 19.435 | 27 | −414.32791 |  | 0.1152 |
| VASP | r2scan+rvv10 (spin) | 500 | Np4P8 | 19.435 | 18 | −414.31757 |  | 0.1401 |
| VASP | r2scan+rvv10 (spin) | 500 | Np4P8 | 19.435 | 18 | −414.34093 |  | 0.0995 |
| VASP | r2scan+rvv10 (spin) | 600 | Np4P8 | 19.435 | 27 | −414.37365 | 0.350 | 0.0849 |
| VASP | r2scan+rvv10 (spin) | 500 | N4 | 22.291 | 15 | −36.05273 |  | 0.8849 |
| VASP | r2scan+rvv10 | 600 | N4 | 20.298 | 9 | −36.10098 | 0.019 | 0.0264 |
| VASP | r2scan+rvv10 | 600 | N4 | 20.020 | 9 | −36.10134 | 0.048 | 0.0305 |
| VASP | r2scan+rvv10 | 600 | N4 | 20.020 | 39 | −36.10165 | −0.016 | 0.0299 |
| VASP | r2scan+rvv10 (spin) | 500 | B13N2 | 7.187 | 10 | −116.72579 |  | 0.3907 |
| VASP | r2scan+rvv10 (spin) | 600 | B13N2 | 7.146 | 13 | −116.71691 | 0.136 | 0.0187 |
| VASP | r2scan+rvv10 | 500 | B13N2 | 7.146 | 32 | −116.57106 |  | 0.3436 |
| VASP | r2scan+rvv10 (spin) | 500 | B13N2 | 7.146 | 32 | −116.71895 |  | 0.0412 |
| VASP | r2scan+rvv10 (spin) | 500 | B26N4 | 7.146 | 16 | −233.28537 |  | 0.0976 |
| VASP | r2scan+rvv10 (spin) | 500 | B26N4 | 7.146 | 34 | −233.40203 |  | 0.3580 |
| VASP | r2scan+rvv10 (spin) | 600 | B26N4 | 7.146 | 14 | −233.56621 | 0.058 | 0.0306 |
| VASP | r2scan+rvv10 (spin) | 600 | B26N4 | 7.146 | 69 | −233.55191 | 0.095 | 0.0631 |
| VASP | r2scan+rvv10 (spin) | 500 | B2N2 | 9.171 | 20 | −38.22223 |  | 0.0000 |
| VASP | r2scan+rvv10 | 600 | B2N2 | 8.800 | 16 | −38.23280 | 0.007 | 0.0000 |
| VASP | r2scan+rvv10 | 600 | B2N2 | 8.800 | 57 | −38.23323 | −0.026 | 0.0000 |
| VASP | r2scan+rvv10 (spin) | 500 | B2N2 | 10.471 | 20 | −38.15974 |  | 0.0000 |
| VASP | r2scan+rvv10 | 600 | B2N2 | 8.850 | 16 | −38.22950 | 0.027 | 0.0000 |
| VASP | r2scan+rvv10 | 600 | B2N2 | 8.825 | 16 | −38.23059 | 0.005 | 0.0000 |
| VASP | r2scan+rvv10 | 600 | B2N2 | 8.825 | 57 | −38.23120 | −0.048 | 0.0000 |
| VASP | r2scan+rvv10 (spin) | 500 | B2N2 | 10.213 | 20 | −38.17038 |  | 0.0000 |
| VASP | r2scan+rvv10 | 600 | B2N2 | 8.904 | 16 | −38.22236 | −0.058 | 0.0000 |
| VASP | r2scan+rvv10 | 600 | B2N2 | 8.901 | 16 | −38.22238 | −0.000 | 0.0000 |
| VASP | r2scan+rvv10 | 600 | B2N2 | 8.901 | 57 | −38.22259 | −0.044 | 0.0000 |
| VASP | r2scan+rvv10 (spin) | 500 | B1P1 | 11.636 | 16 | −17.15791 |  | 0.0000 |
| VASP | r2scan+rvv10 | 600 | B1P1 | 11.636 | 10 | −17.12297 | 0.018 | 0.0000 |
| VASP | r2scan+rvv10 | 600 | B1P1 | 11.636 | 35 | −17.17616 | −0.339 | 0.0000 |
